# Thermoelectric transport: TaVCu18As3PO24, polymorph F1

The nominal charges in TaVCu18As3PO24 are Ta +5, V +5, Cu +1, As +5, P +5 and O -2.

Seebeck coefficient from the bands alone at 300 K, by net doping, for F1-1 with a gap of 2.00 eV, and for each other ordering listed with its own gap, in μV/K (VASP, r²SCAN without spin–orbit coupling; BoltzTraP2; ± is the largest change with a tenth of the k-points left out)
| State | Carriers | 10¹⁸ per cm³ | 10¹⁹ | 10²⁰ | 10¹⁹, with the rate following the density of states |
| --- | --- | --- | --- | --- | --- |
| F1-1 | holes (too heavy for band transport) | +706 | +508 ± 1 | +309 | +485 |
| F1-1 | electrons | −534 | −338 ± 2 | −157 | −279 |
| F1-7 | holes (too heavy for band transport) | +693 | +495 ± 1 | +295 | +471 |
| F1-7 | electrons | −549 | −352 ± 1 | −167 | −296 |

Means over the polymorph's orderings, by the shares that they stand for at 300 K
| Quantity | Mean | Least | Most | Share covered |
| --- | --- | --- | --- | --- |
| Holes' Seebeck coefficient from the bands at 10¹⁹ per cm³ and 300 K (μV/K) | +501 ± 1 | 495 | 508 | 0.94 |
| Electrons' Seebeck coefficient from the bands at 10¹⁹ per cm³ and 300 K (μV/K) | −345 ± 2 | −352 | −338 | 0.94 |

No power factor or zT
Neither is given for holes and electrons in F1-1 and F1-7, since their scattering wasn't calculated.
